# A pull to the peak of the stress for S3: Sr5Ge2Cl2

Its self-consistent runs, the preliminary ones and those for corrections included. Energies and band edges depend on the cutoff and k-points, and different programs and functionals share no zero. A gap that is reported also takes in k-points off these meshes
| Program | Functional | Cutoff (eV) | Cell | Å³/atom | k-points | Energy (eV) | Band edges on its mesh (eV) | Pressure (GPa) | Largest force (eV/Å) |
| --- | --- | --- | --- | --- | --- | --- | --- | --- | --- |
| Our DFT code | r2scan+rvv10 | 500 | Sr20Ge8Cl8 | 30.950 | 9 | −114198.85271 | 7.7792 8.1771 | −0.002 | 0.0013 |
| Our DFT code | r2scan+rvv10 | 500 | Sr20Ge8Cl8 | 30.950 | 17 | −114198.86017 | 7.7788 8.1770 | −0.001 | 0.0019 |
| Our DFT code | r2scan+rvv10 | 500 | Sr20Ge8Cl8 | 31.084 | 14 | −114198.83306 | 7.7591 8.1409 | −0.203 | 0.0019 |
| Our DFT code | r2scan+rvv10 | 500 | Sr20Ge8Cl8 | 31.396 | 14 | −114198.82211 | 7.6646 8.0059 | −0.476 | 0.0013 |
| Our DFT code | r2scan+rvv10 | 500 | Sr20Ge8Cl8 | 31.396 | 14 | −114198.81579 | 7.6452 8.0314 | −0.567 | 0.0015 |
| Our DFT code | r2scan+rvv10 | 500 | Sr20Ge8Cl8 | 31.083 | 14 | −114198.82350 | 7.7544 8.1469 | −0.218 | 0.0017 |
| Our DFT code | r2scan+rvv10 | 500 | Sr20Ge8Cl8 | 31.131 | 14 | −114198.83340 | 7.7434 8.1236 | −0.254 | 0.0002 |
| Our DFT code | r2scan+rvv10 | 500 | Sr20Ge8Cl8 | 31.659 | 14 | −114198.46531 | 7.6430 7.9509 | −0.874 | 0.0012 |
| Our DFT code | r2scan+rvv10 | 500 | Sr20Ge8Cl8 | 31.708 | 14 | −114198.46580 | 7.6301 7.9293 | −0.908 | 0.0014 |
| Our DFT code | r2scan+rvv10 | 500 | Sr20Ge8Cl8 | 32.449 | 14 | −114197.44804 | 7.4923 7.6272 | −1.496 | 0.0005 |
| Our DFT code | r2scan+rvv10 | 500 | Sr20Ge8Cl8 | 32.523 | 14 | −114197.44950 | 7.4740 7.5979 | −1.536 | 0.0004 |
| Our DFT code | r2scan+rvv10 | 500 | Sr20Ge8Cl8 | 33.310 | 14 | −114196.04677 | 7.2158 7.3204 | −1.888 | 0.0024 |
| Our DFT code | r2scan+rvv10 | 500 | Sr20Ge8Cl8 | 33.360 | 14 | −114196.04862 | 7.1984 7.3089 | −1.896 | 0.0037 |
| Our DFT code | r2scan+rvv10 | 500 | Sr20Ge8Cl8 | 34.169 | 14 | −114194.46087 | 6.9679 7.0475 | −2.073 | 0.0075 |
| Our DFT code | r2scan+rvv10 | 500 | Sr20Ge8Cl8 | 34.169 | 26 | −114194.45938 | 7.0241 7.0473 | −2.073 | 0.0074 |
| Our DFT code | r2scan+rvv10 | 500 | Sr20Ge8Cl8 | 34.171 | 26 | −114194.46058 | 7.0229 7.0482 | −2.047 | 0.0037 |
| Our DFT code | r2scan+rvv10 | 500 | Sr20Ge8Cl8 | 34.951 | 26 | −114194.00439 | 6.4577 6.4636 | −1.414 | 0.0088 |
| Our DFT code | r2scan+rvv10 | 500 | Sr20Ge8Cl8 | 34.763 | 26 | −114194.02919 | 6.5050 6.5054 | −1.225 | 0.0028 |
| Our DFT code | r2scan+rvv10 | 500 | Sr20Ge8Cl8 | 34.676 | 26 | −114194.03069 | 6.5263 6.5293 | −1.150 | 0.0040 |
| Our DFT code | r2scan+rvv10 | 500 | Sr20Ge8Cl8 | 33.769 | 14 | −114195.26857 | 7.0649 7.2223 | −1.993 | 0.0027 |
| Our DFT code | r2scan+rvv10 | 500 | Sr20Ge8Cl8 | 34.565 | 26 | −114194.48356 | 6.5942 6.6481 | −1.492 | 0.0046 |
| Our DFT code | r2scan+rvv10 | 500 | Sr20Ge8Cl8 | 34.425 | 26 | −114194.50354 | 6.6274 6.6814 | −1.327 | 0.0015 |
| Our DFT code | r2scan+rvv10 | 500 | Sr20Ge8Cl8 | 34.366 | 26 | −114194.50438 | 6.6435 6.6965 | −1.273 | 0.0025 |
| Our DFT code | r2scan+rvv10 | 500 | Sr20Ge8Cl8 | 34.369 | 26 | −114194.74195 | 6.6683 6.7453 | −1.528 | 0.0065 |
| Our DFT code | r2scan+rvv10 | 500 | Sr20Ge8Cl8 | 34.255 | 26 | −114194.75983 | 6.6944 6.7716 | −1.371 | 0.0020 |
| Our DFT code | r2scan+rvv10 | 500 | Sr20Ge8Cl8 | 34.211 | 26 | −114194.76037 | 6.7061 6.7834 | −1.331 | 0.0025 |
